# Searches of neighbouring compositions: LuTiFeIrPt

DFT here is VASP in r²SCAN+rVV10. “The potential” is a learned interatomic potential.

Ti3Ir4, as DFT relaxed it:
P-1; a 5.375, b 6.506, c 6.747, α 113.3, β 96.4, γ 103.7
Ti 2i 0.247 0.145 0.744
Ti 2i 0.888 0.396 0.126
Ti 2i 0.410 0.716 0.571
Ir 2i 0.902 0.704 0.548
Ir 2i 0.394 0.446 0.164
Ir 2i 0.250 0.874 0.308
Ir 1a 0.000 0.000 0.000
Ir 1d 0.500 0.000 0.000
Ti has 12 neighbours at 2.55–3.22 Å; Ir has 8 to 12 neighbours at 2.55–2.97 Å.

The relaxation of Ti3Ir4 on the coarser k-mesh, printed by the script:
step   energy/eV  volume/Å³  force/(eV/Å)  pressure/GPa  cycles
   1  -523.25312    207.373        0.3408        -3.337      27
   2  -523.32453    204.566        0.0698         0.363      15
   3  -523.32541    204.802        0.0188         0.064      15

VASP's OSZICAR for Ti3Ir4, on the final 7×6×6 k-mesh:
       N       E                     dE             d eps       ncg     rms          rms(c)
DAV:   1    -0.524373177597E+03   -0.52437E+03   -0.87877E+00 53736   0.197E+01    0.785E+00
DAV:   2    -0.525257295782E+03   -0.88412E+00   -0.17593E+01 55032   0.273E+01    0.170E+01
DAV:   3    -0.523145546055E+03    0.21117E+01   -0.65944E+00 55696   0.212E+01    0.925E+00
DAV:   4    -0.523385713819E+03   -0.24017E+00   -0.97450E-01 55808   0.416E+00    0.934E+00
DAV:   5    -0.523405070060E+03   -0.19356E-01   -0.18980E-01 56888   0.236E+00    0.823E+00
DAV:   6    -0.523360450937E+03    0.44619E-01   -0.14718E-01 53408   0.291E+00    0.938E+00
DAV:   7    -0.523411605226E+03   -0.51154E-01   -0.13930E-01 58832   0.199E+00    0.102E+01
DAV:   8    -0.523379087358E+03    0.32518E-01   -0.61369E-02 49416   0.225E+00    0.105E+01
DAV:   9    -0.523362540851E+03    0.16547E-01   -0.50596E-02 56080   0.176E+00    0.999E+00
DAV:  10    -0.523359208028E+03    0.33328E-02   -0.30601E-02 55872   0.133E+00    0.958E+00
DAV:  11    -0.523364300478E+03   -0.50924E-02   -0.99239E-03 56504   0.602E-01    0.931E+00
DAV:  12    -0.523375762606E+03   -0.11462E-01   -0.37386E-02 55624   0.136E+00    0.874E+00
DAV:  13    -0.523365816235E+03    0.99464E-02   -0.71774E-02 52424   0.232E+00    0.945E+00
DAV:  14    -0.523362283491E+03    0.35327E-02   -0.74687E-03 56456   0.521E-01    0.965E+00
DAV:  15    -0.523410338628E+03   -0.48055E-01   -0.23380E-01 50912   0.396E+00    0.813E+00
DAV:  16    -0.523485121339E+03   -0.74783E-01   -0.10739E-01 56056   0.211E+00    0.702E+00
DAV:  17    -0.523554871899E+03   -0.69751E-01   -0.43762E-02 56200   0.150E+00    0.676E+00
DAV:  18    -0.523548674709E+03    0.61972E-02   -0.83263E-03 55752   0.607E-01    0.648E+00
DAV:  19    -0.523499267453E+03    0.49407E-01   -0.23954E-02 46672   0.132E+00    0.547E+00
DAV:  20    -0.523459100532E+03    0.40167E-01   -0.26640E-02 54392   0.122E+00    0.516E+00
DAV:  21    -0.523433820895E+03    0.25280E-01   -0.14872E-02 55816   0.954E-01    0.528E+00
DAV:  22    -0.523437789947E+03   -0.39691E-02   -0.13507E-03 53440   0.282E-01    0.531E+00
DAV:  23    -0.523442929511E+03   -0.51396E-02   -0.41823E-04 53400   0.160E-01    0.524E+00
DAV:  24    -0.523435584668E+03    0.73448E-02   -0.75550E-04 51832   0.248E-01    0.527E+00
DAV:  25    -0.523437170051E+03   -0.15854E-02   -0.86317E-05 45784   0.898E-02    0.525E+00
DAV:  26    -0.523440189932E+03   -0.30199E-02   -0.15896E-04 51648   0.113E-01    0.521E+00
DAV:  27    -0.523463686108E+03   -0.23496E-01   -0.79647E-03 52784   0.738E-01    0.483E+00
DAV:  28    -0.523441596353E+03    0.22090E-01   -0.60475E-03 52600   0.656E-01    0.423E+00
DAV:  29    -0.523446042707E+03   -0.44464E-02   -0.26807E-03 57352   0.373E-01    0.355E+00
DAV:  30    -0.523402218648E+03    0.43824E-01   -0.31596E-02 49288   0.148E+00    0.263E+00
DAV:  31    -0.523368203776E+03    0.34015E-01   -0.59356E-02 54408   0.176E+00    0.172E+00
DAV:  32    -0.523359155181E+03    0.90486E-02   -0.21210E-02 55256   0.109E+00    0.144E+00
DAV:  33    -0.523356945729E+03    0.22095E-02   -0.40500E-03 55616   0.406E-01    0.962E-01
DAV:  34    -0.523355927798E+03    0.10179E-02   -0.15666E-03 53680   0.237E-01    0.675E-01
DAV:  35    -0.523353785017E+03    0.21428E-02   -0.46229E-03 52584   0.495E-01    0.435E-01
DAV:  36    -0.523353283248E+03    0.50177E-03   -0.31006E-03 56360   0.393E-01    0.196E-01
DAV:  37    -0.523353278534E+03    0.47135E-05   -0.40342E-04 54384   0.123E-01    0.191E-01
DAV:  38    -0.523353261944E+03    0.16590E-04   -0.29085E-04 52688   0.109E-01    0.582E-02
DAV:  39    -0.523353272773E+03   -0.10829E-04   -0.62566E-05 39640   0.539E-02    0.764E-02
DAV:  40    -0.523353269412E+03    0.33610E-05   -0.17394E-05 28584   0.499E-02
   1 F= -.52335327E+03 E0= -.52333578E+03  d E =-.349692E-01

TiFePt2, as DFT relaxed it:
I4/mmm; a 3.867, b 3.867, c 7.652, α 90.0, β 90.0, γ 90.0
Ti 2b 0.500 0.500 0.000
Fe 2a 0.000 0.000 0.000
Pt 4d 0.500 0.000 0.750
Ti has 12 neighbours at 2.72–2.73 Å; Fe has 12 neighbours at 2.72–2.73 Å; Pt has 12 neighbours at 2.72–2.73 Å.

The relaxation of TiFePt2 on the coarser k-mesh, printed by the script:
step   energy/eV  volume/Å³  force/(eV/Å)  pressure/GPa  cycles
   1   -135.3664     57.997             0        -2.991      23
   2  -135.37246     56.777             0         1.728      16
   3  -135.37513     57.219             0         0.071      14

VASP's OSZICAR for TiFePt2, on the final 10×10×9 k-mesh:
       N       E                     dE             d eps       ncg     rms          rms(c)
DAV:   1     0.887368543266E+03    0.88737E+03   -0.43242E+04 89886   0.326E+03
DAV:   2    -0.101073326916E+03   -0.98844E+03   -0.94190E+03 89739   0.125E+03
DAV:   3    -0.175366059593E+03   -0.74293E+02   -0.70192E+02 90220   0.318E+02
DAV:   4    -0.177940382840E+03   -0.25743E+01   -0.25107E+01 82401   0.476E+01
DAV:   5    -0.178051142717E+03   -0.11076E+00   -0.10991E+00 80853   0.962E+00
DAV:   6    -0.178056066546E+03   -0.49238E-02   -0.48942E-02 74225   0.194E+00    0.128E+02
DAV:   7    -0.137171789168E+03    0.40884E+02   -0.26369E+01 68648   0.173E+02    0.808E+01
DAV:   8    -0.139260915678E+03   -0.20891E+01   -0.19554E+01 78080   0.210E+02    0.690E+01
DAV:   9    -0.134570607023E+03    0.46903E+01   -0.99171E+00 81272   0.835E+01    0.287E+01
DAV:  10    -0.134853740355E+03   -0.28313E+00   -0.14343E+00 82375   0.184E+01    0.139E+01
DAV:  11    -0.135181048322E+03   -0.32731E+00   -0.17198E-01 82273   0.115E+01    0.839E+00
DAV:  12    -0.135298692592E+03   -0.11764E+00   -0.81132E-01 81380   0.308E+01    0.559E+00
DAV:  13    -0.135359949996E+03   -0.61257E-01   -0.14185E-01 84677   0.979E+00    0.125E+00
DAV:  14    -0.135363997635E+03   -0.40476E-02   -0.95837E-03 82551   0.155E+00    0.144E+00
DAV:  15    -0.135368918339E+03   -0.49207E-02   -0.63603E-03 80822   0.188E+00    0.827E-01
DAV:  16    -0.135372824815E+03   -0.39065E-02   -0.34139E-03 81640   0.123E+00    0.265E-01
DAV:  17    -0.135373293949E+03   -0.46913E-03   -0.50480E-04 83021   0.388E-01    0.182E-01
DAV:  18    -0.135373515969E+03   -0.22202E-03   -0.56744E-04 78176   0.574E-01    0.690E-02
DAV:  19    -0.135373566571E+03   -0.50602E-04   -0.98861E-05 89110   0.268E-01    0.491E-02
DAV:  20    -0.135373582322E+03   -0.15750E-04   -0.26914E-05 73410   0.802E-02    0.478E-02
DAV:  21    -0.135373586806E+03   -0.44845E-05   -0.12408E-05 66634   0.154E-01    0.131E-02
DAV:  22    -0.135373590491E+03   -0.36851E-05   -0.29549E-06 32704   0.407E-02    0.125E-02
DAV:  23    -0.135373591100E+03   -0.60842E-06   -0.10909E-06 33615   0.215E-02
   1 F= -.13537359E+03 E0= -.13536827E+03  d E =-.106329E-01  mag=     2.6692

Fe, as DFT relaxed it:
Im-3m; a 2.850, b 2.850, c 2.850, α 90.0, β 90.0, γ 90.0
Fe 2a 0.000 0.000 0.000
Fe has 14 neighbours at 2.47–2.85 Å.

The relaxation of Fe on the coarser k-mesh, printed by the script:
step  energy/eV  volume/Å³  force/(eV/Å)  pressure/GPa  cycles
   1  -15.24752     11.713             0        -2.634      20
   2  -15.24821     11.474             0         1.826      14
   3  -15.24871     11.571             0        -0.074      14

VASP's OSZICAR for Fe, on the final 16×16×16 k-mesh:
       N       E                     dE             d eps       ncg     rms          rms(c)
DAV:   1     0.140776975115E+03    0.14078E+03   -0.76186E+03 22376   0.216E+03
DAV:   2    -0.134627152463E+02   -0.15424E+03   -0.14119E+03 22896   0.591E+02
DAV:   3    -0.223905811947E+02   -0.89279E+01   -0.88963E+01 20328   0.113E+02
DAV:   4    -0.225461071396E+02   -0.15553E+00   -0.15548E+00 18904   0.936E+00
DAV:   5    -0.225539789691E+02   -0.78718E-02   -0.78717E-02 19856   0.241E+00
DAV:   6    -0.225541368644E+02   -0.15790E-03   -0.15789E-03 18864   0.271E-01    0.251E+01
DAV:   7    -0.148514149256E+02    0.77027E+01   -0.32784E+00 17744   0.127E+02    0.102E+01
DAV:   8    -0.151304738594E+02   -0.27906E+00   -0.23315E-01 23848   0.972E+00    0.823E+00
DAV:   9    -0.152985659162E+02   -0.16809E+00   -0.64813E-01 24000   0.255E+01    0.602E+00
DAV:  10    -0.152392890412E+02    0.59277E-01   -0.15497E-01 24344   0.181E+01    0.109E+00
DAV:  11    -0.152486135351E+02   -0.93245E-02   -0.53455E-02 22944   0.122E+01    0.104E+00
DAV:  12    -0.152452628815E+02    0.33507E-02   -0.70425E-03 22992   0.528E+00    0.216E-01
DAV:  13    -0.152442727774E+02    0.99010E-03   -0.10792E-03 23488   0.113E+00    0.318E-01
DAV:  14    -0.152446694936E+02   -0.39672E-03   -0.17864E-04 23704   0.574E-01    0.101E-01
DAV:  15    -0.152447550533E+02   -0.85560E-04   -0.20388E-05 24224   0.295E-01    0.444E-02
DAV:  16    -0.152447636731E+02   -0.86199E-05   -0.60527E-06 21888   0.448E-02    0.123E-02
DAV:  17    -0.152447650148E+02   -0.13416E-05   -0.79200E-07 19888   0.319E-02    0.599E-03
DAV:  18    -0.152447673900E+02   -0.23752E-05   -0.13343E-06 15256   0.398E-02    0.809E-03
DAV:  19    -0.152447681068E+02   -0.71678E-06   -0.68734E-07 17504   0.550E-02    0.223E-03
DAV:  20    -0.152447680601E+02    0.46648E-07   -0.96149E-08  8848   0.596E-03
   1 F= -.15244768E+02 E0= -.15242811E+02  d E =-.391405E-02  mag=     2.6040

The lowest states of the two searches for Lu2Ti2Fe2Ir2Pt3, in the potential:
group  atoms  Å³/atom  meV/atom
C2        44    16.45       0.0
Cm        22    16.45       2.2
Cm        22    16.44       4.6
P1        44    16.51       5.9
P1        44    16.40       6.6
Cm        22    16.49       6.8
Cm        22    16.43       8.1
Cm        22    16.42      10.7
Cm        22    16.43      10.8
C2/m      22    16.44      10.8
Cm        22    16.44      13.2
P1        44    16.44      13.9

The lowest of them:
C2; a 7.689, b 26.256, c 7.687, α 90.0, β 111.2, γ 90.0
Lu 4c 0.803 0.544 0.303
Lu 2b 0.500 0.926 0.500
Lu 4c 0.242 0.618 0.257
Lu 4c 0.748 0.897 0.255
Lu 2a 0.000 0.928 0.000
Ti 2b 0.500 0.713 0.500
Ti 4c 0.251 0.797 0.247
Ti 4c 0.751 0.719 0.252
Ti 2a 0.500 0.800 0.000
Ti 2a 0.000 0.713 0.000
Ti 2b 0.000 0.802 0.500
Fe 4c 0.383 0.970 0.065
Fe 2b 0.500 0.549 0.500
Fe 4c 0.066 0.969 0.383
Fe 2a 0.500 0.619 0.000
Fe 2a 0.000 0.549 0.000
Fe 2b 0.000 0.638 0.500
Ir 4c 0.623 0.797 0.378
Ir 4c 0.378 0.716 0.123
Ir 4c 0.124 0.796 0.876
Ir 4c 0.872 0.718 0.627
Pt 4c 0.629 0.637 0.359
Pt 4c 0.364 0.876 0.131
Pt 4c 0.391 0.531 0.110
Pt 4c 0.858 0.638 0.129
Pt 4c 0.134 0.876 0.361
Pt 4c 0.823 0.504 0.677
Lu has 10 to 16 neighbours at 2.80–4.02 Å; Ti has 12 or 14 neighbours at 2.54–3.35 Å; Fe has 8 to 12 neighbours at 2.36–3.33 Å; Ir has 7 or 8 neighbours at 2.58–3.12 Å; Pt has 7 to 11 neighbours at 2.53–3.09 Å, not counting longer bonds.

The lowest of them:
P1; a 5.401, b 6.725, c 10.336, α 88.2, β 78.4, γ 76.3
Lu 0.233 0.450 0.989
Lu 0.884 0.126 0.912
Lu 0.866 0.932 0.370
Lu 0.355 0.890 0.079
Ti 0.580 0.379 0.698
Ti 0.235 0.660 0.534
Ti 0.047 0.302 0.452
Ti 0.771 0.689 0.822
Fe 0.700 0.576 0.301
Fe 0.722 0.651 0.547
Fe 0.404 0.004 0.600
Fe 0.528 0.216 0.202
Ir 0.218 0.562 0.287
Ir 0.271 0.727 0.770
Ir 0.076 0.376 0.692
Ir 0.013 0.234 0.210
Ir 0.539 0.309 0.458
Ir 0.367 0.940 0.362
Pt 0.689 0.499 0.059
Pt 0.433 0.074 0.831
Pt 0.899 0.004 0.634
Pt 0.860 0.840 0.116
Lu has 13 or 14 neighbours at 2.70–3.79 Å; Ti has 11 or 12 neighbours at 2.53–3.38 Å; Fe has 8 to 12 neighbours at 2.49–3.23 Å; Ir has 6 to 8 neighbours at 2.55–3.18 Å; Pt has 5 to 9 neighbours at 2.49–3.05 Å, not counting longer bonds.

The lowest states of the two searches for Lu2Ti2Fe3Ir2Pt2, in the potential:
group  atoms  Å³/atom  meV/atom
P21/m     22    16.18       0.0
P21/m     22    16.27       0.1
Pm        22    16.26       8.3
C2/m      22    16.32       9.2
Pm        22    16.08      11.1
Pm        22    16.19      14.4
Pm        22    16.19      23.4
Pm        22    16.18      33.4
Pm        22    16.08      35.5
Pm        22    16.19      38.0
Pm        22    16.18      38.1
Pm        22    16.18      40.2

The lowest of them:
P21/m; a 7.818, b 4.238, c 10.744, α 90.0, β 91.7, γ 90.0
Lu 2e 0.530 0.750 0.370
Lu 2e 0.958 0.750 0.373
Ti 2e 0.604 0.750 0.856
Ti 2e 0.096 0.250 0.923
Fe 2e 0.769 0.250 0.779
Fe 2e 0.748 0.250 0.995
Fe 2e 0.265 0.750 0.779
Ir 2e 0.052 0.250 0.160
Ir 2e 0.569 0.750 0.099
Pt 2e 0.742 0.750 0.626
Pt 2e 0.748 0.250 0.458
Lu has 15 neighbours at 2.72–3.55 Å; Ti has 12 or 13 neighbours at 2.56–3.37 Å; Fe has 10 or 12 neighbours at 2.33–3.17 Å; Ir has 10 neighbours at 2.56–3.22 Å; Pt has 9 or 12 neighbours at 2.55–3.24 Å.

The lowest states of the two searches for Lu2Ti3Fe2Ir2Pt2, in the potential:
group  atoms  Å³/atom  meV/atom
P1        22    16.45       0.0
P1        22    16.44       1.7
P1        22    16.48       6.2
P1        22    16.45       8.5
P1        22    16.44       8.9
P1        22    16.44      11.0
Pm        22    17.07      24.0
Pm        22    17.08      26.3
P1        22    16.17      39.5
Pm        22    17.10      40.3
Pm        22    17.06      40.8
P1        22    16.25      44.3

The lowest of them:
P1; a 5.130, b 8.020, c 9.099, α 104.7, β 91.9, γ 90.1
Lu 0.767 0.147 0.816
Lu 0.767 0.150 0.396
Lu 0.769 0.749 0.210
Lu 0.272 0.232 0.629
Ti 0.756 0.779 0.850
Ti 0.250 0.611 0.717
Ti 0.773 0.355 0.149
Ti 0.266 0.771 0.024
Ti 0.546 0.552 0.449
Ti 0.058 0.826 0.532
Fe 0.265 0.259 0.990
Fe 0.282 0.259 0.270
Fe 0.517 0.045 0.081
Fe 0.010 0.494 0.928
Ir 0.991 0.039 0.080
Ir 0.523 0.495 0.929
Ir 0.031 0.496 0.438
Ir 0.256 0.947 0.811
Pt 0.572 0.889 0.559
Pt 0.265 0.955 0.320
Pt 0.763 0.434 0.667
Pt 0.273 0.553 0.197
Lu has 14 to 16 neighbours at 2.85–3.83 Å; Ti has 10 to 15 neighbours at 2.47–3.52 Å; Fe has 11 or 12 neighbours at 2.43–3.33 Å; Ir has 10 to 12 neighbours at 2.43–3.28 Å; Pt has 9 or 11 neighbours at 2.55–3.28 Å.

The lowest states of the two searches for Lu3Ti2Fe2Ir2Pt2, in the potential:
group  atoms  Å³/atom  meV/atom
Pm        22    16.77       0.0
P1        22    17.56       5.1
P1        22    17.46       6.0
P1        22    17.46       6.6
Pm        22    16.83       6.8
P1        22    17.48       8.4
Pm        22    16.75      12.3
Pm        22    16.80      14.2
Pm        22    16.81      15.5
Pm        22    16.83      16.2
Pm        22    16.84      18.0
Pm        22    16.87      19.7

The lowest of them:
Pm; a 7.271, b 3.153, c 16.334, α 90.0, β 99.9, γ 90.0
Lu 1a 0.149 0.000 0.950
Lu 1a 0.880 0.000 0.756
Lu 1a 0.709 0.000 0.333
Lu 1a 0.359 0.000 0.424
Lu 1a 0.440 0.000 0.136
Lu 1a 0.791 0.000 0.045
Ti 1a 0.998 0.000 0.513
Ti 1a 0.073 0.000 0.242
Ti 1a 0.252 0.000 0.673
Ti 1a 0.508 0.000 0.841
Fe 1a 0.605 0.000 0.602
Fe 1b 0.303 0.500 0.559
Fe 1b 0.946 0.500 0.625
Fe 1b 0.544 0.500 0.714
Ir 1b 0.039 0.500 0.377
Ir 1b 0.372 0.500 0.276
Ir 1b 0.215 0.500 0.803
Ir 1b 0.775 0.500 0.198
Pt 1b 0.689 0.500 0.482
Pt 1b 0.475 0.500 0.971
Pt 1b 0.107 0.500 0.111
Pt 1b 0.813 0.500 0.891
Lu has 13 or 14 neighbours at 2.77–3.51 Å; Ti has 13 or 14 neighbours at 2.49–3.61 Å; Fe has 7 to 11 neighbours at 2.49–3.13 Å; Ir has 8 neighbours at 2.64–2.99 Å; Pt has 8 or 9 neighbours at 2.66–3.17 Å, not counting longer bonds.

The lowest of them:
Pm; a 5.237, b 8.590, c 12.625, α 90.0, β 98.9, γ 90.0
Lu 2c 0.136 0.706 0.374
Lu 2c 0.220 0.800 0.637
Ti 2c 0.123 0.749 0.105
Ti 1a 0.812 0.000 0.211
Ti 2c 0.686 0.752 0.904
Ti 1b 0.528 0.500 0.592
Ti 1b 0.788 0.500 0.193
Ti 1b 0.999 0.500 0.784
Fe 2c 0.609 0.752 0.087
Fe 1a 0.725 0.000 0.614
Fe 1a 0.469 0.000 0.407
Fe 1a 0.408 0.000 0.005
Fe 1a 0.977 0.000 0.799
Fe 1b 0.636 0.500 0.385
Fe 1b 0.412 0.500 0.006
Ir 2c 0.758 0.741 0.712
Ir 1a 0.284 0.000 0.202
Ir 1a 0.907 0.000 0.004
Ir 2c 0.187 0.751 0.900
Ir 1b 0.277 0.500 0.206
Ir 1b 0.911 0.500 0.996
Pt 1a 0.001 0.000 0.454
Pt 2c 0.662 0.750 0.498
Pt 1a 0.474 0.000 0.801
Pt 2c 0.605 0.756 0.284
Pt 1b 0.030 0.500 0.549
Pt 1b 0.484 0.500 0.803
Lu has 14 or 16 neighbours at 2.78–3.63 Å; Ti has 9 to 13 neighbours at 2.41–3.63 Å; Fe has 8 to 14 neighbours at 2.41–3.28 Å; Ir has 6 to 10 neighbours at 2.49–3.37 Å; Pt has 6 to 10 neighbours at 2.50–3.19 Å, not counting longer bonds.
